# A search for the first reaction for F1-1: GdHoScSnBr11

Its self-consistent runs, the preliminary ones and those for corrections included. Energies and band edges depend on the program, functional, cutoff and k-points. VASP's pressures are less well converged than its energies
| Program | Functional | Cutoff (eV) | Cell | Å³/atom | k-points | Energy (eV) | Pressure (GPa) | Largest force (eV/Å) |
| --- | --- | --- | --- | --- | --- | --- | --- | --- |
| VASP | r2scan+rvv10 (spin, 4f in the core) | 500 | Ho2Br6 | 38.168 | 10 | −160.58061 |  | 0.0563 |
| VASP | r2scan+rvv10 (4f in the core) | 600 | Ho2Br6 | 33.964 | 7 | −160.69131 | 0.028 | 0.0045 |
| VASP | r2scan+rvv10 (4f in the core) | 600 | Ho2Br6 | 34.064 | 8 | −160.68708 | −0.004 | 0.0008 |
| VASP | r2scan+rvv10 (4f in the core) | 600 | Ho2Br6 | 34.064 | 27 | −160.69196 | 0.004 | 0.0028 |
| VASP | r2scan+rvv10 (spin) | 500 | Sc2Br6 | 32.650 | 5 | −121.11673 |  | 0.0430 |
| VASP | r2scan+rvv10 | 600 | Sc2Br6 | 30.027 | 4 | −121.20577 | −0.030 | 0.0059 |
| VASP | r2scan+rvv10 | 600 | Sc2Br6 | 30.011 | 4 | −121.20612 | 0.006 | 0.0011 |
| VASP | r2scan+rvv10 | 600 | Sc2Br6 | 30.011 | 18 | −121.20634 | 0.012 | 0.0021 |
| VASP | r2scan+rvv10 (spin) | 500 | Sn4Br8 | 33.691 | 8 | −211.73754 |  | 0.0690 |
| VASP | r2scan+rvv10 | 600 | Sn4Br8 | 31.122 | 6 | −211.87918 | 0.029 | 0.0049 |
| VASP | r2scan+rvv10 | 600 | Sn4Br8 | 31.122 | 18 | −211.85455 | 0.065 | 0.0172 |
| VASP | r2scan+rvv10 (spin) | 500 | Br6Gd1Sc1 | 37.373 | 10 | −148.26413 |  | 0.0545 |
| VASP | r2scan+rvv10 (spin) | 600 | Br6Gd1Sc1 | 32.891 | 7 | −148.41869 | −0.034 | 0.0078 |
| VASP | r2scan+rvv10 (spin) | 600 | Br6Gd1Sc1 | 32.801 | 8 | −148.41467 | 0.003 | 0.0025 |
| VASP | r2scan+rvv10 (spin) | 500 | Br12Gd2Sc2 | 32.801 | 6 | −296.78933 |  | 0.0053 |
| VASP | r2scan+rvv10 (spin) | 500 | Br6Gd1Sc1 | 32.801 | 11 | −148.39462 |  | 0.0033 |
| VASP | r2scan+rvv10 (spin) | 500 | Br6Gd1Sc1 | 32.801 | 10 | −148.39558 |  | 0.0033 |
| VASP | r2scan+rvv10 (spin) | 500 | Br12Gd2Sc2 | 32.801 | 8 | −296.78919 |  | 0.0045 |
| VASP | r2scan+rvv10 (spin) | 500 | Br6Gd1Sc1 | 32.801 | 12 | −148.39452 |  | 0.0031 |
| VASP | r2scan+rvv10 (spin) | 600 | Br6Gd1Sc1 | 32.801 | 33 | −148.41973 | −0.009 | 0.0035 |
| VASP | r2scan+rvv10 (spin) | 500 | Br6Gd1Sc1 | 37.373 | 22 | −148.26437 |  | 0.0548 |
| VASP | r2scan+rvv10 (spin) | 500 | Br12Gd2Sc2 | 37.373 | 14 | −296.53026 |  | 0.0527 |
| VASP | r2scan+rvv10 (spin) | 500 | Br6Gd1Sc1 | 37.373 | 24 | −148.26436 |  | 0.0548 |
| VASP | r2scan+rvv10 | 600 | O1H2 | 650.000 | 1 | −15.06425 | −0.002 | 0.0013 |
| VASP | r2scan+rvv10 | 600 | O1H2 | 650.000 | 1 | −15.06427 | −0.002 | 0.0012 |
| VASP | r2scan+rvv10 (spin) | 500 | H24O12 | 7.553 | 6 | −189.25167 |  | 0.1471 |
| VASP | r2scan+rvv10 | 600 | H24O12 | 7.623 | 6 | −189.36414 | 0.038 | 0.0126 |
| VASP | r2scan+rvv10 | 600 | H24O12 | 7.623 | 16 | −189.36403 | −0.232 | 0.0126 |
| VASP | r2scan+rvv10 (spin) | 500 | H24O12 | 7.799 | 6 | −189.14530 |  | 0.1302 |
| VASP | r2scan+rvv10 | 600 | H24O12 | 7.701 | 6 | −189.29031 | 0.011 | 0.0062 |
| VASP | r2scan+rvv10 | 600 | H24O12 | 7.701 | 18 | −189.29003 | −0.193 | 0.0065 |
| VASP | r2scan+rvv10 (spin) | 500 | H8O4 | 6.227 | 12 | −63.04217 |  | 0.1829 |
| VASP | r2scan+rvv10 | 600 | H8O4 | 6.065 | 12 | −63.09342 | 0.128 | 0.0228 |
| VASP | r2scan+rvv10 | 600 | H8O4 | 6.065 | 40 | −63.09322 | −0.156 | 0.0229 |
| VASP | r2scan+rvv10 (spin) | 500 | Sc2H24Br6O12 | 12.536 | 6 | −312.45698 |  | 0.2690 |
| VASP | r2scan+rvv10 | 600 | Sc2H24Br6O12 | 11.920 | 5 | −312.67864 | 0.010 | 0.0382 |
| VASP | r2scan+rvv10 | 600 | Sc2H24Br6O12 | 11.920 | 18 | −312.67915 | −0.086 | 0.0389 |
| VASP | r2scan+rvv10 (spin) | 500 | Gd2H36Br6O18 | 12.150 | 5 | −461.87684 |  | 0.4150 |
| VASP | r2scan+rvv10 (spin) | 600 | Gd2H36Br6O18 | 11.024 | 4 | −462.31387 | 0.017 | 0.0184 |
| VASP | r2scan+rvv10 (spin) | 600 | Gd2H36Br6O18 | 11.081 | 5 | −462.31935 | −0.063 | 0.0145 |
| VASP | r2scan+rvv10 (spin) | 500 | Gd2H36Br6O18 | 11.081 | 5 | −462.10730 |  | 0.0745 |
| VASP | r2scan+rvv10 (spin) | 500 | Gd2H36Br6O18 | 11.081 | 5 | −462.10730 |  | 0.0751 |
| VASP | r2scan+rvv10 (spin) | 600 | Gd2H36Br6O18 | 11.081 | 12 | −462.31965 | −0.247 | 0.0142 |
